# A swap for S28: Np5Ge4F28

Its self-consistent runs, the preliminary ones and those for corrections included. Energies and band edges depend on the program, functional, cutoff and k-points. A gap that is reported also takes in k-points off these meshes. Identical rows are listed once. This build of our DFT code has its own zero of energy, so its totals and levels can't be compared with an earlier build's, and its gaps can differ too
| Program | Functional | Cutoff (eV) | Cell | Å³/atom | k-points | Energy (eV) | Band edges on its mesh (eV) | Pressure (GPa) | Largest force (eV/Å) |
| --- | --- | --- | --- | --- | --- | --- | --- | --- | --- |
| Our DFT code | r2scan+rvv10 (spin) | 500 | Np5Ge4F28 | 15.022 | 10 | −238.21387 | −5.0206 −4.0007 | −0.075 | 0.1400 |
| Our DFT code | r2scan+rvv10 (spin) | 500 | Np5Ge4F28 | 15.050 | 10 | −238.21921 | −5.0290 −4.0180 | 0.001 | 0.0085 |
| Our DFT code | r2scan+rvv10 (spin) | 500 | Np5Ge4F28 | 15.050 | 38 | −238.21922 | −5.0254 −4.0250 | 0.001 | 0.0085 |
| Our DFT code | r2scan+rvv10 (spin) | 500 | Np15Ge12F84 | 15.050 | 3 | −714.35300 | −4.9168 −4.1366 | 0.059 | 0.0155 |
| Our DFT code | r2scan+rvv10 (spin) | 500 | Np15Ge12F84 | 15.050 | 3 | −714.34461 | −4.9176 −4.1384 | 0.062 | 0.0168 |
| Our DFT code | r2scan+rvv10 (spin) | 500 | Np15Ge12F84 | 15.050 | 3 | −714.37952 | −4.9988 −4.2069 | −0.658 | 0.0108 |
| Our DFT code | r2scan+rvv10 (spin) | 500 | Np15Ge12F84 | 15.050 | 3 | −714.37484 | −4.9996 −4.2104 | −0.658 | 0.0167 |
| Our DFT code | r2scan+rvv10 (spin) | 500 | Np15Ge12F84 | 15.050 | 3 | −713.55531 | −5.0574 −4.1531 | −0.132 | 0.0110 |
| Our DFT code | r2scan+rvv10 (spin) | 500 | Np15Ge12F84 | 15.050 | 3 | −713.54852 | −5.0577 −4.1509 | −0.131 | 0.0180 |
| Our DFT code | r2scan+rvv10 (spin) | 500 | Np5Ge4F28 | 15.050 | 19 | −238.21922 | −5.0267 −4.0203 | 0.001 | 0.0085 |
| Our DFT code | r2scan+rvv10 (spin) | 500 | Np5Ge4F28 | 15.050 | 38 | −238.21922 | −5.0254 −4.0250 |  |  |
| Our DFT code | r2scan+rvv10 (spin) | 500 | Np5Ge4F28 | 15.050 | 7 | −238.21920 | −5.0296 −4.0180 | 0.001 | 0.0085 |
| Our DFT code | r2scan+rvv10 (spin) | 500 | Np15Ge12F84 | 15.050 | 7 | −714.37954 | −4.9990 −4.2067 | −0.658 | 0.0108 |
| Our DFT code | r2scan+rvv10 (spin) | 500 | Np15Ge12F84 | 15.050 | 7 | −714.35299 | −4.9164 −4.1368 | 0.059 | 0.0154 |
| Our DFT code | r2scan+rvv10 (spin) | 500 | Np15Ge12F84 | 15.050 | 3 | −714.61220 | −5.0088 −4.1787 | −0.667 | 0.0132 |
| Our DFT code | r2scan+rvv10 (spin) | 500 | Np15Ge12F84 | 15.050 | 7 | −714.61224 | −5.0084 −4.1791 | −0.667 | 0.0132 |
